# A comparison of methods: YMnCNO3 (part 1 of 2)

The nominal charges in YMnCNO3 are Y +3, Mn +2, C +4, N -3 and O -2.

VASP's OUTCAR for polymorph S1, relaxed in r2SCAN+D3(BJ)
  FREE ENERGIE OF THE ION-ELECTRON SYSTEM (eV)
  ---------------------------------------------------
  free  energy   TOTEN  =      -355.11876052 eV
  energy  without entropy=     -355.11876052  energy(sigma->0) =     -355.11876052
 Edisp (eV)   -2.19952
  in kB      -5.06640    -5.96366    -7.00853     0.20173     0.40568     0.18308
  external pressure =       -6.01 kB  Pullay stress =        0.00 kB
 VOLUME and BASIS-vectors are now :
 -----------------------------------------------------------------------------
  energy-cutoff  :      600.00
  volume of cell :      347.03
      direct lattice vectors                 reciprocal lattice vectors
     3.615655102 -0.005214051  0.003553999     0.276602935  0.053943859  0.050774917
    -1.692403640  8.682985324 -0.005316033     0.000149841  0.115207119  0.016578920
    -1.719644558 -1.588768231 11.055912161    -0.000088844  0.000038055  0.090440994
  length of vectors
     3.615660608  8.846383016 11.301086479     0.286351559  0.116394001  0.090441045

VASP's OUTCAR for polymorph S1, relaxed in r2SCAN+D4
  FREE ENERGIE OF THE ION-ELECTRON SYSTEM (eV)
  ---------------------------------------------------
  free  energy   TOTEN  =      -355.12530896 eV
  energy  without entropy=     -355.12530896  energy(sigma->0) =     -355.12530896
  Edisp (eV):   -2.20530
  in kB      -4.90141    -5.94476    -6.86502     0.26620     0.41370     0.22346
  external pressure =       -5.90 kB  Pullay stress =        0.00 kB
 VOLUME and BASIS-vectors are now :
 -----------------------------------------------------------------------------
  energy-cutoff  :      600.00
  volume of cell :      347.17
      direct lattice vectors                 reciprocal lattice vectors
     3.617248863 -0.006317557  0.004065720     0.276490479  0.054000737  0.050736513
    -1.695793384  8.685728132 -0.003251993     0.000182546  0.115173233  0.016553191
    -1.718361421 -1.585719043 11.052012413    -0.000101659  0.000014024  0.090467465
  length of vectors
     3.617256665  8.849723101 11.296647699     0.286246849  0.116356844  0.090467524

VASP's OUTCAR for polymorph S1, relaxed in r2SCAN+rVV10
  FREE ENERGIE OF THE ION-ELECTRON SYSTEM (eV)
  ---------------------------------------------------
  free  energy   TOTEN  =      -347.11963100 eV
  energy  without entropy=     -347.11963100  energy(sigma->0) =     -347.11963100
  in kB      -6.04985    -5.52474    -7.30598    -0.31582     0.06835     0.26603
  external pressure =       -6.29 kB  Pullay stress =        0.00 kB
 VOLUME and BASIS-vectors are now :
 -----------------------------------------------------------------------------
  energy-cutoff  :      600.00
  volume of cell :      346.18
      direct lattice vectors                 reciprocal lattice vectors
     3.614347940  0.011370341 -0.009565970     0.276636793  0.054489081  0.050301596
    -1.706608789  8.671937909 -0.008253115    -0.000319238  0.115267253  0.016390530
    -1.698002244 -1.575199686 11.044601387     0.000239363  0.000133328  0.090597788
  length of vectors
     3.614378484  8.838274083 11.284843174     0.286403956  0.116427192  0.090598202

VASP's OUTCAR for polymorph S4, relaxed in r2SCAN+D3(BJ)
  FREE ENERGIE OF THE ION-ELECTRON SYSTEM (eV)
  ---------------------------------------------------
  free  energy   TOTEN  =      -355.06778899 eV
  energy  without entropy=     -355.06778899  energy(sigma->0) =     -355.06778899
 Edisp (eV)   -2.20910
  in kB      -5.32792    -5.46813    -5.41427     0.04562     0.13214    -0.03534
  external pressure =       -5.40 kB  Pullay stress =        0.00 kB
 VOLUME and BASIS-vectors are now :
 -----------------------------------------------------------------------------
  energy-cutoff  :      600.00
  volume of cell :      345.53
      direct lattice vectors                 reciprocal lattice vectors
     3.597059056  0.004946436  0.000996531     0.277996924  0.004335356  0.007228267
    -0.117648358  7.543656199  0.000200599    -0.000191972  0.132557791  0.034967455
    -0.278696762 -3.359368018 12.733465987    -0.000021753 -0.000002428  0.078532097
  length of vectors
     3.597062595  7.544573549 13.172098595     0.278124671  0.137092406  0.078532100

VASP's OUTCAR for polymorph S4, relaxed in r2SCAN+D4
  FREE ENERGIE OF THE ION-ELECTRON SYSTEM (eV)
  ---------------------------------------------------
  free  energy   TOTEN  =      -355.07393036 eV
  energy  without entropy=     -355.07393036  energy(sigma->0) =     -355.07393036
  Edisp (eV):   -2.21396
  in kB      -5.41944    -5.68339    -5.60964     0.04975     0.11445    -0.10813
  external pressure =       -5.57 kB  Pullay stress =        0.00 kB
 VOLUME and BASIS-vectors are now :
 -----------------------------------------------------------------------------
  energy-cutoff  :      600.00
  volume of cell :      345.78
      direct lattice vectors                 reciprocal lattice vectors
     3.599506681  0.006993915  0.001732331     0.277804286  0.004174958  0.007167936
    -0.113434876  7.542028033  0.003493851    -0.000274383  0.132570037  0.034901250
    -0.278191712 -3.353229658 12.734829087    -0.000037715 -0.000036939  0.078514257
  length of vectors
     3.599513893  7.542881845 13.171841619     0.277928104  0.137087517  0.078514275

VASP's OUTCAR for polymorph S4, relaxed in r2SCAN+rVV10
  FREE ENERGIE OF THE ION-ELECTRON SYSTEM (eV)
  ---------------------------------------------------
  free  energy   TOTEN  =      -347.07486002 eV
  energy  without entropy=     -347.07486002  energy(sigma->0) =     -347.07486002
  in kB      -5.71157    -4.98665    -5.60234    -0.07615     0.23616     0.10648
  external pressure =       -5.43 kB  Pullay stress =        0.00 kB
 VOLUME and BASIS-vectors are now :
 -----------------------------------------------------------------------------
  energy-cutoff  :      600.00
  volume of cell :      344.65
      direct lattice vectors                 reciprocal lattice vectors
     3.590121026 -0.016366242 -0.006074345     0.278569339  0.003422040  0.006854447
    -0.093365956  7.541369785  0.029472837     0.000663952  0.132471406  0.035494784
    -0.271086219 -3.406253953 12.717678181     0.000131514 -0.000305364  0.078551721
  length of vectors
     3.590163468  7.542005310 13.168727807     0.278674668  0.137145886  0.078552424

VASP's OUTCAR for polymorph S3, relaxed in r2SCAN+D3(BJ)
  FREE ENERGIE OF THE ION-ELECTRON SYSTEM (eV)
  ---------------------------------------------------
  free  energy   TOTEN  =      -355.08527432 eV
  energy  without entropy=     -355.08527432  energy(sigma->0) =     -355.08527432
 Edisp (eV)   -2.19818
  in kB      -6.30591    -6.06952    -6.37466     0.00000     0.00000     0.10827
  external pressure =       -6.25 kB  Pullay stress =        0.00 kB
 VOLUME and BASIS-vectors are now :
 -----------------------------------------------------------------------------
  energy-cutoff  :      600.00
  volume of cell :      347.24
      direct lattice vectors                 reciprocal lattice vectors
     0.000000000 -3.623591615  0.000000000     0.000000000 -0.275969289  0.000000000
    -7.551472017  0.000000000  0.000561546    -0.132427077 -0.000000000 -0.034493954
     3.305467941 -0.000000000-12.690150181    -0.000005860 -0.000000000 -0.078802800
  length of vectors
     3.623591615  7.551472038 13.113581888     0.275969289  0.136845766  0.078802800

VASP's OUTCAR for polymorph S3, relaxed in r2SCAN+D4
  FREE ENERGIE OF THE ION-ELECTRON SYSTEM (eV)
  ---------------------------------------------------
  free  energy   TOTEN  =      -355.09230655 eV
  energy  without entropy=     -355.09230655  energy(sigma->0) =     -355.09230655
  Edisp (eV):   -2.20407
  in kB      -6.24251    -6.00482    -6.38191     0.00000     0.00000     0.07361
  external pressure =       -6.21 kB  Pullay stress =        0.00 kB
 VOLUME and BASIS-vectors are now :
 -----------------------------------------------------------------------------
  energy-cutoff  :      600.00
  volume of cell :      347.41
      direct lattice vectors                 reciprocal lattice vectors
     0.000000000 -3.625497370  0.000000000     0.000000000 -0.275824224  0.000000000
    -7.548677475  0.000000000 -0.001810315    -0.132465277  0.000000000 -0.034440788
     3.300260777  0.000000000-12.693378379     0.000018892  0.000000000 -0.078776321
  length of vectors
     3.625497370  7.548677692 13.115394614     0.275824224  0.136869344  0.078776323

VASP's OUTCAR for polymorph S3, relaxed in r2SCAN+rVV10
  FREE ENERGIE OF THE ION-ELECTRON SYSTEM (eV)
  ---------------------------------------------------
  free  energy   TOTEN  =      -347.08689560 eV
  energy  without entropy=     -347.08689560  energy(sigma->0) =     -347.08689560
  in kB      -5.71794    -5.69228    -5.80267     0.02583    -0.26911    -0.04109
  external pressure =       -5.74 kB  Pullay stress =        0.00 kB
 VOLUME and BASIS-vectors are now :
 -----------------------------------------------------------------------------
  energy-cutoff  :      600.00
  volume of cell :      346.22
      direct lattice vectors                 reciprocal lattice vectors
     3.616667564 -0.000302240 -0.000031897     0.276497626 -0.000013931  0.000007013
     0.000381357  7.548928195 -0.040374298     0.000010744  0.132280786 -0.035216465
    -0.000151351  3.371231614 12.663087304     0.000000731  0.000421757  0.078857402
  length of vectors
     3.616667576  7.549036171 13.104158985     0.276497627  0.136888297  0.078858529

VASP's OUTCAR for polymorph F2, relaxed in r2SCAN+D3(BJ)
  FREE ENERGIE OF THE ION-ELECTRON SYSTEM (eV)
  ---------------------------------------------------
  free  energy   TOTEN  =      -532.75553874 eV
  energy  without entropy=     -532.75553874  energy(sigma->0) =     -532.75553874
 Edisp (eV)   -3.64956
  in kB      -6.31955    -5.78936    -5.73786     0.11824    -0.17426     0.06950
  external pressure =       -5.95 kB  Pullay stress =        0.00 kB
 VOLUME and BASIS-vectors are now :
 -----------------------------------------------------------------------------
  energy-cutoff  :      600.00
  volume of cell :      502.13
      direct lattice vectors                 reciprocal lattice vectors
     7.564227821  0.006028440 -0.002177129     0.132235053 -0.042244916  0.000642442
     2.574828568  8.059766618  0.002441989    -0.000108595  0.124117951 -0.033622831
     0.673178077  2.232476844  8.238965544     0.000034975 -0.000047951  0.121384596
  length of vectors
     7.564230536  8.461062939  8.562574077     0.138820586  0.128591494  0.121384611

VASP's OUTCAR for polymorph F2, relaxed in r2SCAN+D4
  FREE ENERGIE OF THE ION-ELECTRON SYSTEM (eV)
  ---------------------------------------------------
  free  energy   TOTEN  =      -532.52922502 eV
  energy  without entropy=     -532.52922502  energy(sigma->0) =     -532.52922502
  Edisp (eV):   -3.41470
  in kB      -5.97449    -5.87796    -5.96795     0.02059    -0.05782     0.01462
  external pressure =       -5.94 kB  Pullay stress =        0.00 kB
 VOLUME and BASIS-vectors are now :
 -----------------------------------------------------------------------------
  energy-cutoff  :      600.00
  volume of cell :      503.31
      direct lattice vectors                 reciprocal lattice vectors
     7.565209687  0.010657700 -0.002271243     0.132243775 -0.042264033  0.000638135
     2.580092998  8.073108172  0.001366283    -0.000184675  0.123932733 -0.033581056
     0.674526911  2.235077365  8.244966292     0.000036460 -0.000032180  0.121291864
  length of vectors
     7.565217535  8.475373579  8.569132193     0.138834692  0.128401884  0.121291874

VASP's OUTCAR for polymorph F2, relaxed in r2SCAN+rVV10
  FREE ENERGIE OF THE ION-ELECTRON SYSTEM (eV)
  ---------------------------------------------------
  free  energy   TOTEN  =      -520.59484829 eV
  energy  without entropy=     -520.59484829  energy(sigma->0) =     -520.59484829
  in kB      -5.52721    -5.80622    -5.86650    -0.02610    -0.00437    -0.05488
  external pressure =       -5.73 kB  Pullay stress =        0.00 kB
 VOLUME and BASIS-vectors are now :
 -----------------------------------------------------------------------------
  energy-cutoff  :      600.00
  volume of cell :      501.50
      direct lattice vectors                 reciprocal lattice vectors
     7.561174469 -0.001273496  0.002040494     0.132247304 -0.042180060  0.000658376
     2.568728197  8.053650455 -0.005949328     0.000029999  0.124132841 -0.033689081
     0.671656055  2.234359270  8.233454406    -0.000032753  0.000100149  0.121431198
  length of vectors
     7.561174852  8.453383086  8.557643055     0.138812609  0.128623160  0.121431243

VASP's OUTCAR for polymorph S17, relaxed in r2SCAN+D3(BJ)
  FREE ENERGIE OF THE ION-ELECTRON SYSTEM (eV)
  ---------------------------------------------------
  free  energy   TOTEN  =      -355.16137505 eV
  energy  without entropy=     -355.16137505  energy(sigma->0) =     -355.16137505
 Edisp (eV)   -2.30219
  in kB      -5.72787    -5.50652    -5.47203    -0.01571    -0.15538    -0.12000
  external pressure =       -5.57 kB  Pullay stress =        0.00 kB
 VOLUME and BASIS-vectors are now :
 -----------------------------------------------------------------------------
  energy-cutoff  :      600.00
  volume of cell :      340.67
      direct lattice vectors                 reciprocal lattice vectors
     3.590728078 -0.000846071  0.000185041     0.278477583 -0.072534719  0.007322196
     1.734793342  6.660757142  0.004792700     0.000037086  0.150147263 -0.033131743
     0.444168908  3.143304677 14.245403944    -0.000003630 -0.000049573  0.070209131
  length of vectors
     3.590728182  6.882965684 14.594834149     0.287862231  0.153759274  0.070209149

VASP's OUTCAR for polymorph S17, relaxed in r2SCAN+D4
  FREE ENERGIE OF THE ION-ELECTRON SYSTEM (eV)
  ---------------------------------------------------
  free  energy   TOTEN  =      -355.09212210 eV
  energy  without entropy=     -355.09212210  energy(sigma->0) =     -355.09212210
  Edisp (eV):   -2.23074
  in kB      -5.77510    -5.72404    -5.59872    -0.02156    -0.10732    -0.09014
  external pressure =       -5.70 kB  Pullay stress =        0.00 kB
 VOLUME and BASIS-vectors are now :
 -----------------------------------------------------------------------------
  energy-cutoff  :      600.00
  volume of cell :      340.93
      direct lattice vectors                 reciprocal lattice vectors
     3.591654869 -0.000945033 -0.000438939     0.278405013 -0.072490884  0.007351658
     1.735057529  6.663858693  0.002760501     0.000035441  0.150067687 -0.033091970
     0.441716675  3.141073923 14.244826070     0.000008572 -0.000031315  0.070207567
  length of vectors
     3.591655020  6.886032598 14.593715386     0.287781734  0.153672998  0.070207574

VASP's OUTCAR for polymorph S17, relaxed in r2SCAN+rVV10
  FREE ENERGIE OF THE ION-ELECTRON SYSTEM (eV)
  ---------------------------------------------------
  free  energy   TOTEN  =      -347.12911096 eV
  energy  without entropy=     -347.12911096  energy(sigma->0) =     -347.12911096
  in kB      -5.41384    -5.56958    -5.03219    -0.03741     0.26499    -0.19989
  external pressure =       -5.34 kB  Pullay stress =        0.00 kB
 VOLUME and BASIS-vectors are now :
 -----------------------------------------------------------------------------
  energy-cutoff  :      600.00
  volume of cell :      339.77
      direct lattice vectors                 reciprocal lattice vectors
     3.582446618  0.000043158 -0.000031096     0.279139778 -0.072620953  0.007105160
     1.732281632  6.660135937  0.016425906    -0.000002093  0.150228183 -0.032661665
     0.443235269  3.097711361 14.247976292     0.000000612 -0.000173350  0.070223076
  length of vectors
     3.582446619  6.881749790 14.587566678     0.288519154  0.153737736  0.070223290

VASP's OUTCAR for polymorph S5, relaxed in r2SCAN+D3(BJ)
  FREE ENERGIE OF THE ION-ELECTRON SYSTEM (eV)
  ---------------------------------------------------
  free  energy   TOTEN  =      -710.50105899 eV
  energy  without entropy=     -710.50105899  energy(sigma->0) =     -710.50105899
 Edisp (eV)   -4.72955
  in kB      -6.58054    -6.32798    -6.66405    -0.08777    -0.07067     0.16083
  external pressure =       -6.52 kB  Pullay stress =        0.00 kB
 VOLUME and BASIS-vectors are now :
 -----------------------------------------------------------------------------
  energy-cutoff  :      600.00
  volume of cell :      699.81
      direct lattice vectors                 reciprocal lattice vectors
     7.275411626 -0.007346996  0.000607013     0.137511668  0.063945809  0.026070552
    -3.492156469  7.510478040 -0.001968944     0.000130702  0.133220121  0.045891694
    -0.376878809 -4.413897989 12.814285827    -0.000006494  0.000017440  0.078043720
  length of vectors
     7.275415361  8.282659058 13.558408990     0.153877220  0.140903035  0.078043722

VASP's OUTCAR for polymorph S5, relaxed in r2SCAN+D4
  FREE ENERGIE OF THE ION-ELECTRON SYSTEM (eV)
  ---------------------------------------------------
  free  energy   TOTEN  =      -710.04393708 eV
  energy  without entropy=     -710.04393708  energy(sigma->0) =     -710.04393708
  Edisp (eV):   -4.26610
  in kB      -6.25371    -6.12154    -6.07588    -0.04454    -0.03902     0.11836
  external pressure =       -6.15 kB  Pullay stress =        0.00 kB
 VOLUME and BASIS-vectors are now :
 -----------------------------------------------------------------------------
  energy-cutoff  :      600.00
  volume of cell :      700.62
      direct lattice vectors                 reciprocal lattice vectors
     7.287346373 -0.008072735 -0.000299968     0.137296091  0.063960546  0.026109055
    -3.498622137  7.511056714 -0.002456750     0.000149470  0.133221705  0.045931845
    -0.378662643 -4.415567930 12.808239807     0.000003244  0.000027051  0.078084162
  length of vectors
     7.287350850  8.285911890 13.553288623     0.153697270  0.140917634  0.078084167

VASP's OUTCAR for polymorph S5, relaxed in r2SCAN+rVV10
  FREE ENERGIE OF THE ION-ELECTRON SYSTEM (eV)
  ---------------------------------------------------
  free  energy   TOTEN  =      -694.13208924 eV
  energy  without entropy=     -694.13208924  energy(sigma->0) =     -694.13208924
  in kB      -6.07945    -6.02784    -5.91643    -0.02264    -0.06630     0.09002
  external pressure =       -6.01 kB  Pullay stress =        0.00 kB
 VOLUME and BASIS-vectors are now :
 -----------------------------------------------------------------------------
  energy-cutoff  :      600.00
  volume of cell :      697.69
      direct lattice vectors                 reciprocal lattice vectors
     7.266369926  0.037850280 -0.016312074     0.137341080  0.064627372  0.025579654
    -3.519384524  7.486145740 -0.017742883    -0.000592838  0.133409163  0.045475354
    -0.330432680 -4.368114922 12.810250187     0.000174064  0.000267073  0.078158046
  length of vectors
     7.266486815  8.272167811 13.538542151     0.153927217  0.140948090  0.078158696

VASP's OUTCAR for polymorph S8, relaxed in r2SCAN+D3(BJ)
  FREE ENERGIE OF THE ION-ELECTRON SYSTEM (eV)
  ---------------------------------------------------
  free  energy   TOTEN  =      -355.05041700 eV
  energy  without entropy=     -355.05041700  energy(sigma->0) =     -355.05041700
 Edisp (eV)   -2.19604
  in kB      -6.18992    -6.07156    -6.20549     0.00000     0.00000     0.05531
  external pressure =       -6.16 kB  Pullay stress =        0.00 kB
 VOLUME and BASIS-vectors are now :
 -----------------------------------------------------------------------------
  energy-cutoff  :      600.00
  volume of cell :      347.51
      direct lattice vectors                 reciprocal lattice vectors
     0.000000000 -3.643423350  0.000000000     0.000000000 -0.274467144  0.000000000
    -7.551477606 -0.000000000  0.003039925    -0.132438243 -0.000000000 -0.034351187
     3.276371857 -0.000000000-12.631788413    -0.000031872 -0.000000000 -0.079173621
  length of vectors
     3.643423350  7.551478218 13.049777433     0.274467144  0.136820657  0.079173627

VASP's OUTCAR for polymorph S8, relaxed in r2SCAN+D4
  FREE ENERGIE OF THE ION-ELECTRON SYSTEM (eV)
  ---------------------------------------------------
  free  energy   TOTEN  =      -355.05688986 eV
  energy  without entropy=     -355.05688986  energy(sigma->0) =     -355.05688986
  Edisp (eV):   -2.20183
  in kB      -6.19822    -6.06906    -6.19694     0.00000     0.00000     0.07934
  external pressure =       -6.15 kB  Pullay stress =        0.00 kB
 VOLUME and BASIS-vectors are now :
 -----------------------------------------------------------------------------
  energy-cutoff  :      600.00
  volume of cell :      347.59
      direct lattice vectors                 reciprocal lattice vectors
     0.000000000 -3.644536261  0.000000000     0.000000000 -0.274383331  0.000000000
    -7.548785856  0.000000000  0.001770035    -0.132479681  0.000000000 -0.034318477
     3.273083564  0.000000000-12.635090598    -0.000018559  0.000000000 -0.079149472
  length of vectors
     3.644536261  7.548786063 13.052148882     0.274383331  0.136852562  0.079149474

VASP's OUTCAR for polymorph S8, relaxed in r2SCAN+rVV10
  FREE ENERGIE OF THE ION-ELECTRON SYSTEM (eV)
  ---------------------------------------------------
  free  energy   TOTEN  =      -347.05020229 eV
  energy  without entropy=     -347.05020229  energy(sigma->0) =     -347.05020229
  in kB      -5.90039    -5.91402    -5.92974     0.00000     0.00000     0.24873
  external pressure =       -5.91 kB  Pullay stress =        0.00 kB
 VOLUME and BASIS-vectors are now :
 -----------------------------------------------------------------------------
  energy-cutoff  :      600.00
  volume of cell :      346.71
      direct lattice vectors                 reciprocal lattice vectors
    -0.000000000 -3.639368818  0.000000000     0.000000000 -0.274772921  0.000000000
    -7.550169226 -0.000000000 -0.030204934    -0.132307896  0.000000000 -0.034861739
     3.321203280  0.000000000-12.604690041     0.000317053 -0.000000000 -0.079252009
  length of vectors
     3.639368818  7.550229644 13.034899395     0.274772921  0.136823683  0.079252643

VASP's OUTCAR for polymorph F3, relaxed in r2SCAN+D3(BJ)
  FREE ENERGIE OF THE ION-ELECTRON SYSTEM (eV)
  ---------------------------------------------------
  free  energy   TOTEN  =      -355.21807018 eV
  energy  without entropy=     -355.21807018  energy(sigma->0) =     -355.21807018
 Edisp (eV)   -2.41933
  in kB      -6.47319    -6.38236    -6.53714     0.05221     0.13135     0.00835
  external pressure =       -6.46 kB  Pullay stress =        0.00 kB
 VOLUME and BASIS-vectors are now :
 -----------------------------------------------------------------------------
  energy-cutoff  :      600.00
  volume of cell :      340.07
      direct lattice vectors                 reciprocal lattice vectors
     3.495465788  0.002474116  0.001109028     0.286131658 -0.050114931 -0.035553666
     1.534751049  8.768674269 -0.008455964    -0.000077132  0.114044913 -0.011315260
     1.571732263  1.101964504 11.095831468    -0.000028658  0.000091921  0.090118866
  length of vectors
     3.495466840  8.901976226 11.260645809     0.292654908  0.114604901  0.090118917

VASP's OUTCAR for polymorph F3, relaxed in r2SCAN+D4
  FREE ENERGIE OF THE ION-ELECTRON SYSTEM (eV)
  ---------------------------------------------------
  free  energy   TOTEN  =      -355.04907855 eV
  energy  without entropy=     -355.04907855  energy(sigma->0) =     -355.04907855
  Edisp (eV):   -2.25074
  in kB      -6.34817    -6.13976    -6.22982     0.11256     0.05199     0.03753
  external pressure =       -6.24 kB  Pullay stress =        0.00 kB
 VOLUME and BASIS-vectors are now :
 -----------------------------------------------------------------------------
  energy-cutoff  :      600.00
  volume of cell :      339.33
      direct lattice vectors                 reciprocal lattice vectors
     3.497819144 -0.000576916  0.000987556     0.285894256 -0.049842563 -0.035598393
     1.528119714  8.766046653 -0.001168036     0.000022045  0.114071142 -0.011441514
     1.571431094  1.109693512 11.066599278    -0.000025510  0.000016488  0.090363965
  length of vectors
     3.497819331  8.898242812 11.232561371     0.292381689  0.114643509  0.090363970

VASP's OUTCAR for polymorph F3, relaxed in r2SCAN+rVV10
  FREE ENERGIE OF THE ION-ELECTRON SYSTEM (eV)
  ---------------------------------------------------
  free  energy   TOTEN  =      -347.07748087 eV
  energy  without entropy=     -347.07748087  energy(sigma->0) =     -347.07748087
  in kB      -5.99295    -5.38264    -5.43592     0.23842     0.33348    -0.04650
  external pressure =       -5.60 kB  Pullay stress =        0.00 kB
 VOLUME and BASIS-vectors are now :
 -----------------------------------------------------------------------------
  energy-cutoff  :      600.00
  volume of cell :      338.31
      direct lattice vectors                 reciprocal lattice vectors
     3.490825380 -0.003356103 -0.001595226     0.286400683 -0.050131338 -0.035720147
     1.534940202  8.763189238  0.008329276     0.000104514  0.114106192 -0.011354299
     1.571460961  1.098865127 11.057622798     0.000041239 -0.000093184  0.090438751
  length of vectors
     3.490827357  8.896605893 11.222656373     0.292941003  0.114669761  0.090438808
